# A search under pressure: K2CrPdO5

DFT here is VASP in r²SCAN+rVV10.

S43 at 5 GPa, as DFT relaxed it:
P21/m; a 6.965, b 5.365, c 13.213, α 90.0, β 90.5, γ 90.0
K 2e 0.952 0.250 0.853
K 2e 0.010 0.750 0.702
K 2e 0.737 0.250 0.575
K 2e 0.349 0.250 0.075
Cr 2e 0.229 0.750 0.913
Cr 2e 0.235 0.250 0.585
Pd 2e 0.512 0.750 0.206
Pd 2e 0.524 0.750 0.676
O 2e 0.004 0.250 0.074
O 2e 0.071 0.250 0.672
O 2e 0.126 0.250 0.475
O 2e 0.668 0.250 0.975
O 4f 0.674 0.501 0.750
O 4f 0.630 0.003 0.406
O 4f 0.705 0.500 0.150
K has 6 to 10 O at 2.41–3.03 Å; Cr has 4 O at 1.63–1.65 Å; Pd has 4 O at 1.95–2.04 Å.

VASP's OSZICAR for S43 at 5 GPa, and the stress from its OUTCAR, to which the script adds a correction for the finite basis (the Pulay stress):
       N       E                     dE             d eps       ncg     rms          rms(c)
DAV:   1    -0.393400456185E+03   -0.39340E+03   -0.85378E+00 12808   0.258E+01    0.730E+00
DAV:   2    -0.395028923813E+03   -0.16285E+01   -0.38941E+00 13256   0.409E+01    0.172E+01
DAV:   3    -0.392733211283E+03    0.22957E+01   -0.16433E+00 13144   0.357E+01    0.314E+00
DAV:   4    -0.392743049281E+03   -0.98380E-02   -0.30969E-01 13848   0.472E+00    0.182E+00
DAV:   5    -0.392733447118E+03    0.96022E-02   -0.88473E-02 13720   0.319E+00    0.112E+00
DAV:   6    -0.392736650338E+03   -0.32032E-02   -0.33106E-02 13448   0.331E+00    0.106E+00
DAV:   7    -0.392728476008E+03    0.81743E-02   -0.10801E-02 13904   0.212E+00    0.537E-01
DAV:   8    -0.392727052347E+03    0.14237E-02   -0.30467E-03 13624   0.731E-01    0.332E-01
DAV:   9    -0.392726627671E+03    0.42468E-03   -0.15551E-03 13808   0.489E-01    0.134E-01
DAV:  10    -0.392726579731E+03    0.47939E-04   -0.56042E-04 13216   0.225E-01    0.466E-02
DAV:  11    -0.392726594935E+03   -0.15204E-04   -0.15069E-04 10808   0.962E-02    0.267E-02
DAV:  12    -0.392726593732E+03    0.12030E-05   -0.12070E-05  5448   0.546E-02
   1 F= -.39272659E+03 E0= -.39272659E+03  d E =-.869320E-46
  in kB      44.01056    43.94395    44.08744     0.00000     0.00000    -0.11621
  external pressure =       44.01 kB  Pullay stress =        0.00 kB

P1 at 5 GPa, as DFT relaxed it:
P1; a 5.380, b 7.445, c 12.250, α 89.4, β 89.8, γ 89.7
K 0.018 0.896 0.165
K 0.512 0.200 0.110
K 0.988 0.256 0.380
K 0.507 0.686 0.056
K 0.994 0.488 0.662
K 0.015 0.270 0.925
K 0.474 0.765 0.601
K 0.507 0.234 0.553
Cr 0.486 0.971 0.341
Cr 0.001 0.465 0.167
Cr 0.500 0.531 0.828
Cr 0.009 0.036 0.683
Pd 0.973 0.716 0.437
Pd 0.490 0.541 0.358
Pd 0.004 0.823 0.907
Pd 0.519 0.023 0.867
O 0.532 0.896 0.218
O 0.232 0.537 0.469
O 0.733 0.531 0.476
O 0.210 0.912 0.389
O 0.712 0.917 0.428
O 0.482 0.190 0.331
O 0.017 0.245 0.154
O 0.249 0.541 0.231
O 0.991 0.562 0.047
O 0.749 0.520 0.235
O 0.500 0.438 0.709
O 0.262 0.966 0.976
O 0.762 0.975 0.982
O 0.502 0.382 0.929
O 0.746 0.659 0.839
O 0.246 0.654 0.835
O 0.964 0.831 0.644
O 0.286 0.060 0.740
O 0.016 0.165 0.574
O 0.780 0.115 0.760
K has 7 to 9 O at 2.45–3.22 Å; Cr has 4 O at 1.62–1.66 Å; Pd has 4 O at 1.94–2.05 Å.

VASP's OSZICAR for P1 at 5 GPa, and the stress from its OUTCAR, to which the script adds a correction for the finite basis (the Pulay stress):
       N       E                     dE             d eps       ncg     rms          rms(c)
DAV:   1    -0.395779086375E+03   -0.39578E+03   -0.97542E+00 10136   0.529E+01    0.146E+01
DAV:   2    -0.404740914569E+03   -0.89618E+01   -0.14034E+01 10272   0.931E+01    0.449E+01
DAV:   3    -0.392407976668E+03    0.12333E+02   -0.14549E+01  9928   0.946E+01    0.565E+00
DAV:   4    -0.392659689692E+03   -0.25171E+00   -0.26203E+00 11088   0.103E+01    0.523E+00
DAV:   5    -0.392460676965E+03    0.19901E+00   -0.31813E-01 11104   0.554E+00    0.430E+00
DAV:   6    -0.392247649090E+03    0.21303E+00   -0.12153E-01 10552   0.564E+00    0.297E+00
DAV:   7    -0.392120157217E+03    0.12749E+00   -0.12554E-01 10816   0.441E+00    0.166E+00
DAV:   8    -0.392101223341E+03    0.18934E-01   -0.44566E-02 11136   0.217E+00    0.153E+00
DAV:   9    -0.392096714268E+03    0.45091E-02   -0.76563E-03 10904   0.794E-01    0.140E+00
DAV:  10    -0.392085702402E+03    0.11012E-01   -0.88202E-03 10032   0.994E-01    0.845E-01
DAV:  11    -0.392071967099E+03    0.13735E-01   -0.17258E-02 10232   0.164E+00    0.516E-01
DAV:  12    -0.392072294910E+03   -0.32781E-03   -0.14107E-02 10824   0.691E-01    0.283E-01
DAV:  13    -0.392072325693E+03   -0.30783E-04   -0.11209E-03 10216   0.367E-01    0.221E-01
DAV:  14    -0.392072307306E+03    0.18387E-04   -0.20206E-04  9040   0.217E-01    0.171E-01
DAV:  15    -0.392072323207E+03   -0.15901E-04   -0.24727E-04  9840   0.128E-01    0.847E-02
DAV:  16    -0.392072273522E+03    0.49685E-04   -0.11841E-04  8888   0.128E-01    0.380E-02
DAV:  17    -0.392072264714E+03    0.88079E-05   -0.51225E-05  6048   0.482E-02
   1 F= -.39207226E+03 E0= -.39207226E+03  d E =-.412365E-34
  in kB      44.63899    44.33288    44.36448    -0.02562    -0.08035     0.02186
  external pressure =       44.45 kB  Pullay stress =        0.00 kB

S167 at 5 GPa, as DFT relaxed it:
Pm; a 7.450, b 5.394, c 12.220, α 90.0, β 90.7, γ 90.0
K 1b 0.567 0.500 0.805
K 1b 0.479 0.500 0.347
K 1a 0.993 0.000 0.128
K 1b 0.012 0.500 0.301
K 1a 0.984 0.000 0.671
K 1b 0.051 0.500 0.857
K 1a 0.760 0.000 0.410
K 1a 0.357 0.000 0.917
Cr 1b 0.278 0.500 0.089
Cr 1a 0.212 0.000 0.431
Cr 1b 0.718 0.500 0.576
Cr 1a 0.788 0.000 0.914
Pd 1a 0.534 0.000 0.186
Pd 1a 0.428 0.000 0.657
Pd 1b 0.229 0.500 0.617
Pd 1b 0.709 0.500 0.105
O 1a 0.008 0.000 0.903
O 1b 0.059 0.500 0.078
O 1a 0.082 0.000 0.323
O 1b 0.869 0.500 0.675
O 2c 0.159 0.746 0.500
O 1b 0.807 0.500 0.455
O 2c 0.721 0.750 0.981
O 1b 0.356 0.500 0.966
O 2c 0.716 0.750 0.221
O 2c 0.282 0.750 0.729
O 2c 0.592 0.251 0.585
O 1a 0.693 0.000 0.794
O 2c 0.333 0.247 0.159
O 1a 0.419 0.000 0.392
K has 6 to 10 O at 2.44–3.12 Å; Cr has 4 O at 1.62–1.66 Å; Pd has 4 O at 1.95–2.04 Å.

VASP's OSZICAR for S167 at 5 GPa, and the stress from its OUTCAR, to which the script adds a correction for the finite basis (the Pulay stress):
       N       E                     dE             d eps       ncg     rms          rms(c)
DAV:   1    -0.399649937325E+03   -0.39965E+03   -0.12843E+01  8368   0.753E+01    0.191E+01
DAV:   2    -0.411164591044E+03   -0.11515E+02   -0.23060E+01  8976   0.116E+02    0.541E+01
DAV:   3    -0.393099803963E+03    0.18065E+02   -0.30585E+01  8520   0.119E+02    0.830E+00
DAV:   4    -0.393097272302E+03    0.25317E-02   -0.49015E+00  9328   0.181E+01    0.667E+00
DAV:   5    -0.392697764134E+03    0.39951E+00   -0.76742E-01  9216   0.100E+01    0.531E+00
DAV:   6    -0.392320503752E+03    0.37726E+00   -0.31882E-01  9072   0.757E+00    0.318E+00
DAV:   7    -0.392211186411E+03    0.10932E+00   -0.13393E-01  9520   0.367E+00    0.235E+00
DAV:   8    -0.392181337990E+03    0.29848E-01   -0.34827E-02  9248   0.218E+00    0.215E+00
DAV:   9    -0.392140849498E+03    0.40488E-01   -0.18073E-02  9152   0.187E+00    0.167E+00
DAV:  10    -0.392077593674E+03    0.63256E-01   -0.56540E-02  8968   0.376E+00    0.522E-01
DAV:  11    -0.392077799547E+03   -0.20587E-03   -0.59348E-02  9256   0.155E+00    0.225E-01
DAV:  12    -0.392078591897E+03   -0.79235E-03   -0.62912E-03  9296   0.837E-01    0.229E-01
DAV:  13    -0.392078249485E+03    0.34241E-03   -0.86929E-04  9216   0.460E-01    0.148E-01
DAV:  14    -0.392077823262E+03    0.42622E-03   -0.59121E-04  8600   0.302E-01    0.816E-02
DAV:  15    -0.392077666332E+03    0.15693E-03   -0.56971E-04  8320   0.228E-01    0.366E-02
DAV:  16    -0.392077672727E+03   -0.63948E-05   -0.26153E-04  7944   0.101E-01    0.196E-02
DAV:  17    -0.392077670065E+03    0.26623E-05   -0.10691E-05  3720   0.456E-02
   1 F= -.39207767E+03 E0= -.39207767E+03  d E =-.933560E-43
  in kB      44.28747    44.76990    44.57972     0.00000     0.00000     0.05738
  external pressure =       44.55 kB  Pullay stress =        0.00 kB

PdO at 5 GPa, as DFT relaxed it:
P42/mmc; a 3.002, b 3.002, c 5.349, α 90.0, β 90.0, γ 90.0
Pd 2c 0.000 0.500 0.000
O 2f 0.500 0.500 0.250
Pd has 4 O at 2.01 Å.

VASP's OSZICAR for PdO at 5 GPa, and the stress from its OUTCAR, to which the script adds a correction for the finite basis (the Pulay stress):
       N       E                     dE             d eps       ncg     rms          rms(c)
DAV:   1    -0.561347242008E+02   -0.56135E+02   -0.83908E-01  9960   0.119E+01    0.136E+00
DAV:   2    -0.561297046085E+02    0.50196E-02   -0.43340E-02 10464   0.346E+00    0.983E-01
DAV:   3    -0.561294690504E+02    0.23556E-03   -0.59403E-03 11272   0.126E+00    0.557E-01
DAV:   4    -0.561299596904E+02   -0.49064E-03   -0.24965E-03 10592   0.658E-01    0.105E-01
DAV:   5    -0.561299878754E+02   -0.28185E-04   -0.32754E-04 10752   0.221E-01    0.435E-02
DAV:   6    -0.561299944962E+02   -0.66209E-05   -0.23746E-05 11024   0.760E-02    0.793E-03
DAV:   7    -0.561299948089E+02   -0.31266E-06   -0.13637E-06  6280   0.223E-02
   1 F= -.56129995E+02 E0= -.56128149E+02  d E =-.369243E-02
  in kB      41.82646    41.82646    45.79167     0.00000     0.00000     0.00000
  external pressure =       43.15 kB  Pullay stress =        0.00 kB

K2CrO4 at 5 GPa, as DFT relaxed it:
Pnma; a 7.397, b 5.519, c 9.840, α 90.0, β 90.0, γ 90.0
K 4c 0.337 0.750 0.600
K 4c 0.472 0.250 0.810
Cr 4c 0.761 0.750 0.575
O 4c 0.981 0.750 0.595
O 8d 0.674 0.990 0.645
O 4c 0.791 0.250 0.914
K has 9 O at 2.57–3.08 Å; Cr has 4 O at 1.63–1.64 Å.

VASP's OSZICAR for K2CrO4 at 5 GPa, and the stress from its OUTCAR, to which the script adds a correction for the finite basis (the Pulay stress):
       N       E                     dE             d eps       ncg     rms          rms(c)
DAV:   1    -0.286147643652E+03   -0.28615E+03   -0.66892E+00  6056   0.397E+01    0.121E+01
DAV:   2    -0.289658349270E+03   -0.35107E+01   -0.10226E+01  6384   0.759E+01    0.224E+01
DAV:   3    -0.283973823821E+03    0.56845E+01   -0.41752E+00  6048   0.564E+01    0.161E+00
DAV:   4    -0.284030012580E+03   -0.56189E-01   -0.79832E-01  6800   0.570E+00    0.116E+00
DAV:   5    -0.284021241568E+03    0.87710E-02   -0.35001E-02  6456   0.272E+00    0.416E-01
DAV:   6    -0.284021194735E+03    0.46833E-04   -0.67588E-03  6824   0.611E-01    0.164E-01
DAV:   7    -0.284021208296E+03   -0.13561E-04   -0.48310E-04  6656   0.213E-01    0.130E-01
DAV:   8    -0.284021206320E+03    0.19761E-05   -0.34555E-05  3824   0.706E-02
   1 F= -.28402121E+03 E0= -.28402121E+03  d E =-.102215E-27
  in kB      46.06716    45.96715    45.96447     0.00000     0.00000     0.00000
  external pressure =       46.00 kB  Pullay stress =        0.00 kB
